# The vibrations under pressure: In2Ni3Si3, polymorph S5

The nominal charges in In2Ni3Si3 are In +3, Ni +2 and Si -4.

Settings, polymorph S5 of In2Ni3Si3
Our DFT code, 500 eV, 0 K, no spin or spin–orbit coupling; structure and forces: r²SCAN+rVV10
occupations: Gaussian smearing of 0.1 eV; no gap in r²SCAN+rVV10 on the 10×8×3 k-mesh
error bars cover: half the difference between squeezing and stretching; never the functional's error or temperature
not calculated: wave vectors other than Γ, pressures beyond these cells'

Modes at Γ under pressure, polymorph S5 of In2Ni3Si3: those with the least and the greatest Grüneisen parameter, and the one of highest frequency (one mode can be several of these)
cm⁻¹   symmetry  cm⁻¹ per GPa  Grüneisen
49.9   Au        2.95 ± 0.02   5.52
215.7  Ag        1.21 ± 0.13   0.52
388.1  Au        5.12 ± 0.25   1.23
bulk modulus from these cells: 93.4 GPa
modes that soften by more than their error bar: 0 of 45

Wall time and hardware
Our DFT code, r²SCAN+rVV10, the stress and forces of a strained cell: 16 atoms (P-1 at rest), 11×8×3 k-points, 500 eV, 8 s (median of 12 runs) on one NVIDIA H100 GPU
Our DFT code, r²SCAN+rVV10, the forces in the squeezed cell: 16 atoms (P-1 at rest), 10×8×3 k-points, 500 eV, 4 s (median of 49 runs) on one NVIDIA H100 GPU
Our DFT code, r²SCAN+rVV10, the forces in the stretched cell: 16 atoms (P-1 at rest), 10×8×3 k-points, 500 eV, 4 s (median of 49 runs) on one NVIDIA H100 GPU
